# A pull to the peak of the stress for S248: BaZn3Au5

Its self-consistent runs, the preliminary ones and those for corrections included. Energies and band edges depend on the cutoff and k-points, and different programs and functionals share no zero
| Program | Functional | Cutoff (eV) | Cell | Å³/atom | k-points | Energy (eV) | Pressure (GPa) | Largest force (eV/Å) |
| --- | --- | --- | --- | --- | --- | --- | --- | --- |
| Our DFT code | r2scan+rvv10 | 500 | Ba2Au10Zn6 | 20.105 | 58 | −163484.18229 | −0.009 | 0.0032 |
| Our DFT code | r2scan+rvv10 | 500 | Ba2Au10Zn6 | 20.105 | 136 | −163484.18092 | 0.016 | 0.0252 |
| Our DFT code | r2scan+rvv10 | 500 | Ba2Au10Zn6 | 20.193 | 98 | −163484.17871 | −0.340 | 0.0014 |
| Our DFT code | r2scan+rvv10 | 500 | Ba2Au10Zn6 | 20.395 | 98 | −163484.15675 | −1.299 | 0.0013 |
| Our DFT code | r2scan+rvv10 | 500 | Ba2Au10Zn6 | 20.395 | 98 | −163484.16338 | −1.194 | 0.0016 |
| Our DFT code | r2scan+rvv10 | 500 | Ba2Au10Zn6 | 20.192 | 98 | −163484.17081 | −0.327 | 0.0026 |
| Our DFT code | r2scan+rvv10 | 500 | Ba2Au10Zn6 | 20.192 | 98 | −163484.16618 | −0.284 | 0.0015 |
| Our DFT code | r2scan+rvv10 | 500 | Ba2Au10Zn6 | 20.192 | 98 | −163484.17665 | −0.322 | 0.0005 |
| Our DFT code | r2scan+rvv10 | 500 | Ba2Au10Zn6 | 20.143 | 98 | −163484.18138 | −0.117 | 0.0007 |
| Our DFT code | r2scan+rvv10 | 500 | Ba2Au10Zn6 | 20.147 | 98 | −163484.18138 | −0.135 | 0.0021 |
| Our DFT code | r2scan+rvv10 | 500 | Ba2Au10Zn6 | 20.147 | 98 | −163484.18138 | −0.139 | 0.0008 |
| Our DFT code | r2scan+rvv10 | 500 | Ba2Au10Zn6 | 20.146 | 98 | −163484.18138 | −0.133 | 0.0011 |
| Our DFT code | r2scan+rvv10 | 500 | Ba2Au10Zn6 | 20.250 | 98 | −163484.09670 | −0.432 | 0.0026 |
| Our DFT code | r2scan+rvv10 | 500 | Ba2Au10Zn6 | 20.255 | 98 | −163484.11688 | −0.520 | 0.0006 |
| Our DFT code | r2scan+rvv10 | 500 | Ba2Au10Zn6 | 20.241 | 98 | −163484.11874 | −0.460 | 0.0015 |
| Our DFT code | r2scan+rvv10 | 500 | Ba2Au10Zn6 | 20.242 | 98 | −163484.11918 | −0.467 | 0.0007 |
| Our DFT code | r2scan+rvv10 | 500 | Ba2Au10Zn6 | 20.243 | 98 | −163484.11920 | −0.473 | 0.0004 |
| Our DFT code | r2scan+rvv10 | 500 | Ba2Au10Zn6 | 20.334 | 98 | −163483.94520 | −0.726 | 0.0013 |
| Our DFT code | r2scan+rvv10 | 500 | Ba2Au10Zn6 | 20.380 | 98 | −163483.94632 | −0.890 | 0.0008 |
| Our DFT code | r2scan+rvv10 | 500 | Ba2Au10Zn6 | 20.373 | 98 | −163483.94639 | −0.866 | 0.0007 |
| Our DFT code | r2scan+rvv10 | 500 | Ba2Au10Zn6 | 20.464 | 98 | −163483.69292 | −1.047 | 0.0006 |
| Our DFT code | r2scan+rvv10 | 500 | Ba2Au10Zn6 | 20.467 | 98 | −163483.69583 | −1.034 | 0.0007 |
| Our DFT code | r2scan+rvv10 | 500 | Ba2Au10Zn6 | 20.469 | 98 | −163483.69614 | −1.045 | 0.0020 |
| Our DFT code | r2scan+rvv10 | 500 | Ba2Au10Zn6 | 20.527 | 98 | −163483.44466 | −0.838 | 0.0036 |
| Our DFT code | r2scan+rvv10 | 500 | Ba2Au10Zn6 | 20.561 | 98 | −163483.46695 | −1.029 | 0.0058 |
| Our DFT code | r2scan+rvv10 | 500 | Ba2Au10Zn6 | 20.482 | 98 | −163483.55376 | −1.007 | 0.0078 |
| Our DFT code | r2scan+rvv10 | 500 | Ba2Au10Zn6 | 20.322 | 98 | −163483.75040 | −0.759 | 0.0042 |
| Our DFT code | r2scan+rvv10 | 500 | Ba2Au10Zn6 | 20.080 | 98 | −163483.87485 | 0.190 | 0.0068 |
| Our DFT code | r2scan+rvv10 | 500 | Ba2Au10Zn6 | 20.049 | 98 | −163483.90885 | 0.402 | 0.0024 |
| Our DFT code | r2scan+rvv10 | 500 | Ba2Au10Zn6 | 20.032 | 98 | −163483.92344 | 0.523 | 0.0044 |
| Our DFT code | r2scan+rvv10 | 500 | Ba2Au10Zn6 | 20.014 | 98 | −163483.92524 | 0.604 | 0.0074 |
| Our DFT code | r2scan+rvv10 | 500 | Ba2Au10Zn6 | 20.015 | 98 | −163483.92539 | 0.593 | 0.0094 |
| Our DFT code | r2scan+rvv10 | 500 | Ba2Au10Zn6 | 20.426 | 98 | −163483.82608 | −0.985 | 0.0009 |
| Our DFT code | r2scan+rvv10 | 500 | Ba2Au10Zn6 | 20.434 | 98 | −163483.82621 | −1.017 | 0.0008 |
| Our DFT code | r2scan+rvv10 | 500 | Ba2Au10Zn6 | 20.503 | 98 | −163483.56683 | −1.025 | 0.0103 |
| Our DFT code | r2scan+rvv10 | 500 | Ba2Au10Zn6 | 20.507 | 98 | −163483.56821 | −1.060 | 0.0026 |
| Our DFT code | r2scan+rvv10 | 500 | Ba2Au10Zn6 | 20.501 | 98 | −163483.56841 | −1.034 | 0.0087 |
